# Phonons of KBr in DFT: KY6AgAuBr21

Calculated with VASP (r²SCAN+rVV10) and phonopy.

## The displacements

| Run | Atom | Displacement (Å) | Energy above the undisplaced cell (meV) | Restoring force over displacement (eV/Å²) | Electronic steps |
| --- | --- | --- | --- | --- | --- |
| 1 | K 1 | 0.0063 0.0190 −0.0000 | 0.39 | 1.950 | 8 |
| 2 | Br 14 | 0.0063 0.0190 −0.0000 | 0.39 | 1.983 | 9 |
| 3 | K 1 | −0.0063 −0.0190 0.0000 | 0.39 | 1.962 | 11 |
| 4 | Br 14 | −0.0063 −0.0190 0.0000 | 0.39 | 1.977 | 11 |

## The run that the report quotes

```
DAV:   3    -0.327272340287E+03   -0.21930E-03   -0.13197E-02   376   0.353E-01    0.137E+00
DAV:   4    -0.327274311869E+03   -0.19716E-02   -0.20162E-02   328   0.433E-01    0.461E-01
DAV:   5    -0.327274483867E+03   -0.17200E-03   -0.23168E-03   376   0.163E-01    0.336E-01
DAV:   6    -0.327274458741E+03    0.25127E-04   -0.61002E-04   344   0.763E-02    0.173E-02
DAV:   7    -0.327274451525E+03    0.72157E-05   -0.73369E-05   304   0.358E-02    0.467E-02
DAV:   8    -0.327274453600E+03   -0.20755E-05   -0.42358E-06   264   0.103E-02    0.663E-03
DAV:   9    -0.327274453023E+03    0.57699E-06   -0.54515E-07   200   0.548E-03
   1 F= -.32727445E+03 E0= -.32727445E+03  d E =-.294395E-21
```

```
  FREE ENERGIE OF THE ION-ELECTRON SYSTEM (eV)
  ---------------------------------------------------
  free  energy   TOTEN  =      -327.27445302 eV

  energy  without entropy=     -327.27445302  energy(sigma->0) =     -327.27445302
 POSITION                                       TOTAL-FORCE (eV/Angst)
 -----------------------------------------------------------------------------------
      0.00000      0.00000      0.00000        -0.000643     -0.000260     -0.000677
     -0.00000      3.26844      3.26844         0.004319      0.001240     -0.000439
     -0.00000      6.53688      6.53688         0.000947      0.001111     -0.000494
     -6.53688      0.00000      0.00000         0.000814      0.011466     -0.000266
     -6.53688      3.26844      3.26844         0.000624      0.001305      0.000649
     -3.26844      0.00000      3.26844        -0.000371     -0.000206      0.000478
     -3.26844      3.26844      6.53688        -0.000764     -0.000959      0.000220
     -0.00000      0.00000      6.53688        -0.000745     -0.000857     -0.000400
     -0.00000      6.53688      0.00000        -0.000573     -0.000385      0.001268
     -6.53688      0.00000      6.53688         0.001185      0.001773      0.000381
     -6.53688      6.53688      0.00000         0.000246      0.013510      0.000110
     -3.26844      3.26844      0.00000         0.003671      0.001279     -0.000210
     -3.26844      6.53688      3.26844        -0.000044     -0.000715     -0.000839
     -6.53056      3.28741     -0.00000        -0.012097     -0.037775     -0.000281
     -6.53688      6.53688      3.26844         0.000202      0.001214      0.001822
      0.00000      3.26844      0.00000         0.000917     -0.000611      0.000866
     -3.26844      3.26844      3.26844         0.000887     -0.000720      0.000399
     -3.26844      6.53688      6.53688         0.000064      0.000880      0.001910
     -0.00000      3.26844      6.53688         0.000264     -0.000299     -0.000367
     -3.26844      0.00000     -0.00000        -0.001452      0.000868      0.000023
     -6.53688      3.26844      6.53688        -0.000188      0.001290     -0.001959
     -0.00000     -0.00000      3.26844         0.001783      0.002701     -0.000018
     -3.26844      6.53688      0.00000         0.001953      0.003086      0.000068
     -6.53688      0.00000      3.26844        -0.000306      0.001474     -0.001423
      0.00000      6.53688      3.26844        -0.001180      0.000480     -0.000045
     -3.26844     -0.00000      6.53688         0.000487     -0.000889     -0.000774
 -----------------------------------------------------------------------------------
    total drift:                               -0.001272      0.001723      0.000148
```

## Frequencies at the wave vectors that the supercell holds, in THz

(0.385, 0.231, −0.077): 1.36 1.70 2.55 3.63 3.80 4.06

(−0.077, 0.154, −0.385): 1.71 2.32 2.64 3.30 3.70 4.21

Further known sources of error: the mesh of k-points or wave vectors.
